# A search for the first reaction for F1-1: Ta5Sb4As5Se8N18

Its self-consistent runs, the preliminary ones and those for corrections included. Energies and band edges depend on the cutoff and k-points, and different programs and functionals share no zero
| Program | Functional | Cutoff (eV) | Cell | Å³/atom | k-points | Energy (eV) | Pressure (GPa) | Largest force (eV/Å) |
| --- | --- | --- | --- | --- | --- | --- | --- | --- |
| VASP | r2scan+rvv10 (spin) | 500 | N4 | 22.291 | 15 | −36.05273 |  | 0.8849 |
| VASP | r2scan+rvv10 | 600 | N4 | 20.298 | 9 | −36.10098 | 0.019 | 0.0264 |
| VASP | r2scan+rvv10 | 600 | N4 | 20.013 | 9 | −36.10137 | 0.050 | 0.0315 |
| VASP | r2scan+rvv10 | 600 | N4 | 20.013 | 39 | −36.10162 | −0.013 | 0.0309 |
| VASP | r2scan+rvv10 (spin) | 500 | As8Se12 | 28.548 | 6 | −286.93669 |  | 0.0771 |
| VASP | r2scan+rvv10 | 600 | As8Se12 | 26.401 | 4 | −287.04449 | 0.012 | 0.0068 |
| VASP | r2scan+rvv10 | 600 | As8Se12 | 26.401 | 17 | −287.13585 | −0.040 | 0.0973 |
| VASP | r2scan+rvv10 (spin) | 500 | Ta6N10 | 12.748 | 11 | −415.10349 |  | 0.1757 |
| VASP | r2scan+rvv10 | 600 | Ta6N10 | 12.735 | 8 | −415.10225 | 0.034 | 0.0127 |
| VASP | r2scan+rvv10 | 600 | Ta6N10 | 12.735 | 28 | −415.14950 | −0.035 | 0.0281 |
| VASP | r2scan+rvv10 (spin) | 500 | Sb8Se12 | 29.116 | 8 | −378.35969 |  | 0.1003 |
| VASP | r2scan+rvv10 | 600 | Sb8Se12 | 28.109 | 4 | −378.30953 | −0.009 | 0.0081 |
| VASP | r2scan+rvv10 | 600 | Sb8Se12 | 28.109 | 15 | −378.35303 | −0.009 | 0.0718 |
| VASP | r2scan+rvv10 | 600 | O1H2 | 650.000 | 1 | −15.06425 | −0.002 | 0.0013 |
| VASP | r2scan+rvv10 | 600 | O1H2 | 650.000 | 1 | −15.06427 | −0.002 | 0.0012 |
| VASP | r2scan+rvv10 (spin) | 500 | H24O12 | 7.553 | 6 | −189.25167 |  | 0.1471 |
| VASP | r2scan+rvv10 | 600 | H24O12 | 7.623 | 6 | −189.36404 | 0.038 | 0.0118 |
| VASP | r2scan+rvv10 | 600 | H24O12 | 7.623 | 16 | −189.36405 | −0.232 | 0.0119 |
| VASP | r2scan+rvv10 (spin) | 500 | H24O12 | 7.799 | 6 | −189.14530 |  | 0.1302 |
| VASP | r2scan+rvv10 | 600 | H24O12 | 7.701 | 6 | −189.29032 | 0.011 | 0.0062 |
| VASP | r2scan+rvv10 | 600 | H24O12 | 7.701 | 18 | −189.29003 | −0.193 | 0.0065 |
| VASP | r2scan+rvv10 (spin) | 500 | H8O4 | 6.227 | 12 | −63.04217 |  | 0.1829 |
| VASP | r2scan+rvv10 | 600 | H8O4 | 6.064 | 12 | −63.09340 | 0.126 | 0.0226 |
| VASP | r2scan+rvv10 | 600 | H8O4 | 6.064 | 40 | −63.09294 | −0.169 | 0.0225 |
| VASP | r2scan+rvv10 (spin) | 500 | H12N4 | 7.914 | 8 | −82.50638 |  | 0.1259 |
| VASP | r2scan+rvv10 | 600 | H12N4 | 7.282 | 6 | −82.60072 | −0.082 | 0.0177 |
| VASP | r2scan+rvv10 | 600 | H12N4 | 7.282 | 22 | −82.60153 | −0.387 | 0.0177 |
| VASP | r2scan+rvv10 (spin) | 500 | Ta4N4O4 | 10.707 | 15 | −288.76937 |  | 0.1475 |
| VASP | r2scan+rvv10 | 600 | Ta4N4O4 | 10.605 | 11 | −288.79460 | 0.111 | 0.0275 |
| VASP | r2scan+rvv10 | 600 | Ta4N4O4 | 10.605 | 52 | −288.80195 | 0.090 | 0.0311 |
| VASP | r2scan+rvv10 (spin) | 500 | As16Se16 | 30.511 | 4 | −458.49220 |  | 0.1343 |
| VASP | r2scan+rvv10 | 600 | As16Se16 | 26.898 | 4 | −458.99213 | −0.007 | 0.0134 |
| VASP | r2scan+rvv10 | 600 | As16Se16 | 26.898 | 15 | −458.97995 | 0.004 | 0.0365 |
| VASP | r2scan+rvv10 (spin) | 500 | H12N4 | 7.139 | 16 | −82.50115 |  | 0.1268 |
| VASP | r2scan+rvv10 | 600 | H12N4 | 6.924 | 10 | −82.57303 | −0.030 | 0.0196 |
| VASP | r2scan+rvv10 | 600 | H12N4 | 6.924 | 48 | −82.57322 | −0.315 | 0.0191 |
| VASP | r2scan+rvv10 | 600 | N1H3 | 487.500 | 1 | −20.19734 | −0.005 | 0.0041 |
